# A shear to the peak of the stress for F1-1: Lu6GeAu

Its self-consistent runs, the preliminary ones and those for corrections included. Energies and band edges depend on the cutoff and k-points, and different programs and functionals share no zero
| Program | Functional | Cutoff (eV) | Cell | Å³/atom | k-points | Energy (eV) | Pressure (GPa) | Largest force (eV/Å) |
| --- | --- | --- | --- | --- | --- | --- | --- | --- |
| Our DFT code | r2scan+rvv10 | 500 | Lu24Au4Ge4 | 25.456 | 16 | −423646.01067 | −0.003 | 0.0066 |
| Our DFT code | r2scan+rvv10 | 500 | Lu24Au4Ge4 | 25.456 | 30 | −423646.00811 | −0.001 | 0.0124 |
| Our DFT code | r2scan+rvv10 | 500 | Lu24Au4Ge4 | 25.456 | 32 | −423645.99869 | −0.004 | 0.0006 |
| Our DFT code | r2scan+rvv10 | 500 | Lu24Au4Ge4 | 25.711 | 32 | −423645.97443 | −0.602 | 0.0005 |
| Our DFT code | r2scan+rvv10 | 500 | Lu24Au4Ge4 | 25.711 | 32 | −423645.97279 | −0.622 | 0.0011 |
| Our DFT code | r2scan+rvv10 | 500 | Lu24Au4Ge4 | 25.711 | 32 | −423645.97067 | −0.655 | 0.0006 |
| Our DFT code | r2scan+rvv10 | 500 | Lu24Au4Ge4 | 25.454 | 32 | −423645.99873 | −0.000 | 0.0005 |
| Our DFT code | r2scan+rvv10 | 500 | Lu24Au4Ge4 | 25.447 | 32 | −423645.84802 | −0.033 | 0.0011 |
| Our DFT code | r2scan+rvv10 | 500 | Lu24Au4Ge4 | 25.431 | 32 | −423645.84892 | 0.001 | 0.0010 |
| Our DFT code | r2scan+rvv10 | 500 | Lu24Au4Ge4 | 25.401 | 32 | −423645.36398 | −0.058 | 0.0014 |
| Our DFT code | r2scan+rvv10 | 500 | Lu24Au4Ge4 | 25.376 | 32 | −423645.36323 | 0.002 | 0.0010 |
| Our DFT code | r2scan+rvv10 | 500 | Lu24Au4Ge4 | 25.320 | 32 | −423644.56300 | −0.114 | 0.0006 |
| Our DFT code | r2scan+rvv10 | 500 | Lu24Au4Ge4 | 25.274 | 32 | −423644.56967 | 0.005 | 0.0018 |
| Our DFT code | r2scan+rvv10 | 500 | Lu24Au4Ge4 | 25.172 | 32 | −423643.71307 | 0.110 | 0.0038 |
| Our DFT code | r2scan+rvv10 | 500 | Lu24Au4Ge4 | 25.228 | 32 | −423643.74720 | −0.030 | 0.0053 |
| Our DFT code | r2scan+rvv10 | 500 | Lu24Au4Ge4 | 25.217 | 32 | −423643.75343 | −0.006 | 0.0086 |
| Our DFT code | r2scan+rvv10 | 500 | Lu24Au4Ge4 | 25.325 | 32 | −423645.00025 | 0.025 | 0.0009 |
| Our DFT code | r2scan+rvv10 | 500 | Lu24Au4Ge4 | 25.335 | 32 | −423644.99996 | −0.001 | 0.0013 |
| Our DFT code | r2scan+rvv10 | 500 | Lu24Au4Ge4 | 25.246 | 32 | −423644.21010 | −0.061 | 0.0043 |
| Our DFT code | r2scan+rvv10 | 500 | Lu24Au4Ge4 | 25.214 | 32 | −423644.20622 | 0.025 | 0.0098 |
| Our DFT code | r2scan+rvv10 | 500 | Lu24Au4Ge4 | 25.221 | 32 | −423644.20453 | 0.006 | 0.0094 |
| Our DFT code | r2scan+rvv10 | 500 | Lu24Au4Ge4 | 25.304 | 32 | −423644.79146 | 0.012 | 0.0039 |
| Our DFT code | r2scan+rvv10 | 500 | Lu24Au4Ge4 | 25.244 | 32 | −423644.34203 | −0.026 | 0.0087 |
| Our DFT code | r2scan+rvv10 | 500 | Lu24Au4Ge4 | 25.235 | 32 | −423644.34339 | −0.005 | 0.0039 |
